# Tests for magnetic moments: Sr3V5F26

The nominal charges in Sr3V5F26 are Sr +2, V +4 and F -1.

Our DFT code, spin-polarised r²SCAN+U with U in eV of V 5.05, polymorph S1, seeded moments: free atoms (some lines and columns)
Crystal: 34 atoms, lattice volume = 506.947 Å³
Starting moments: Σ|m| = 5 μB on 5 of 34 sites
SCF iter   1: F=-46232.003903 eV  dr2=1.18e2  M=5.000 μB ∫|m|=9.105 μB
SCF iter   2: F=-46292.136043 eV  dr2=4.92e1  M=5.000 μB ∫|m|=6.890 μB
SCF iter  12: F=-46327.655382 eV  dr2=2.30e-4  M=5.000 μB ∫|m|=6.043 μB
SCF iter  23: F=-46327.663572 eV  dr2=2.49e-6  M=5.000 μB ∫|m|=5.954 μB
SCF converged after 23 iterations
Magnetization: 5.0000 μB (141.0000 up, 136.0000 down)
Absolute magnetization: 5.9528 μB (∫|ρ↑−ρ↓|, with the PAW one-centre terms)
E sigma→0 (E₀):  -46327.663572 eV

Our DFT code, spin-polarised r²SCAN+U with U in eV of V 5.05, polymorph S1, seeded moments: nominal charges (some lines and columns)
Crystal: 34 atoms, lattice volume = 506.947 Å³
Starting moments: Σ|m| = 4.75 μB on 5 of 34 sites
SCF iter   1: dr2=4.00e1  M=5.000 μB ∫|m|=6.402 μB
SCF iter   2: dr2=1.21e1  M=5.000 μB ∫|m|=5.855 μB
SCF iter  19: F=-46327.636740 eV  dr2=2.45e-4  M=5.000 μB ∫|m|=5.988 μB
SCF iter  36: F=-46327.663783 eV  dr2=2.18e-6  M=5.000 μB ∫|m|=5.949 μB
SCF converged after 36 iterations
Magnetization: 5.0000 μB (141.0000 up, 136.0000 down)
Absolute magnetization: 5.9473 μB (∫|ρ↑−ρ↓|, with the PAW one-centre terms)
E sigma→0 (E₀):  -46327.663783 eV

Our DFT code, spin-polarised r²SCAN+U with U in eV of V 5.05, polymorph S1, seeded moments: last state (some lines and columns)
Crystal: 34 atoms, lattice volume = 506.947 Å³
Starting moments: Σ|m| = 5.02 μB on 5 of 34 sites
SCF iter   1: dr2=6.70e1  M=5.000 μB ∫|m|=7.098 μB
SCF iter   2: dr2=1.33e1  M=5.000 μB ∫|m|=6.048 μB
SCF iter   9: dr2=5.44e-3  M=5.000 μB ∫|m|=5.973 μB
SCF iter  16: F=-46327.663803 eV  dr2=4.24e-6  M=5.000 μB ∫|m|=5.950 μB
SCF converged after 16 iterations
Magnetization: 5.0000 μB (141.0000 up, 136.0000 down)
Absolute magnetization: 5.9479 μB (∫|ρ↑−ρ↓|, with the PAW one-centre terms)
E sigma→0 (E₀):  -46327.663803 eV

Our DFT code, spin-polarised r²SCAN+U with U in eV of V 5.05, polymorph S3, seeded moments: free atoms (some lines and columns)
Crystal: 34 atoms, lattice volume = 446.717 Å³
Starting moments: Σ|m| = 5 μB on 5 of 34 sites
SCF iter   1: F=-46242.712529 eV  dr2=1.05e2  M=5.000 μB ∫|m|=9.032 μB
SCF iter   2: F=-46299.068196 eV  dr2=3.86e1  M=5.000 μB ∫|m|=7.291 μB
SCF iter  14: F=-46327.501111 eV  dr2=2.86e-3  M=5.000 μB ∫|m|=5.893 μB
SCF iter  26: F=-46327.507465 eV  dr2=1.88e-6  M=5.000 μB ∫|m|=5.932 μB
SCF converged after 26 iterations
Magnetization: 5.0000 μB (141.0000 up, 136.0000 down)
Absolute magnetization: 5.9306 μB (∫|ρ↑−ρ↓|, with the PAW one-centre terms)
E sigma→0 (E₀):  -46327.507465 eV

Our DFT code, spin-polarised r²SCAN+U with U in eV of V 5.05, polymorph S3, seeded moments: nominal charges (some lines and columns)
Crystal: 34 atoms, lattice volume = 446.717 Å³
Starting moments: Σ|m| = 4.75 μB on 5 of 34 sites
SCF iter   1: dr2=2.94e1  M=5.000 μB ∫|m|=6.235 μB
SCF iter   2: dr2=1.04e1  M=5.000 μB ∫|m|=5.844 μB
SCF iter  17: F=-46327.466031 eV  dr2=1.46e-3  M=5.000 μB ∫|m|=5.955 μB
SCF iter  32: F=-46327.507163 eV  dr2=5.32e-6  M=5.000 μB ∫|m|=5.936 μB
SCF converged after 32 iterations
Magnetization: 5.0000 μB (141.0000 up, 136.0000 down)
Absolute magnetization: 5.9346 μB (∫|ρ↑−ρ↓|, with the PAW one-centre terms)
E sigma→0 (E₀):  -46327.507163 eV

Our DFT code, spin-polarised r²SCAN+U with U in eV of V 5.05, polymorph S3, seeded moments: last state (some lines and columns)
Crystal: 34 atoms, lattice volume = 446.717 Å³
Starting moments: Σ|m| = 5.01 μB on 5 of 34 sites
SCF iter   1: dr2=4.86e1  M=5.000 μB ∫|m|=6.836 μB
SCF iter   2: dr2=1.06e1  M=5.000 μB ∫|m|=6.070 μB
SCF iter   8: dr2=4.54e-3  M=5.000 μB ∫|m|=5.957 μB
SCF iter  15: F=-46327.507323 eV  dr2=1.24e-5  M=5.000 μB ∫|m|=5.930 μB
SCF converged after 15 iterations
Magnetization: 5.0000 μB (141.0000 up, 136.0000 down)
Absolute magnetization: 5.9289 μB (∫|ρ↑−ρ↓|, with the PAW one-centre terms)
E sigma→0 (E₀):  -46327.507323 eV

Our DFT code, spin-polarised r²SCAN+U with U in eV of V 5.06, polymorph S4, seeded moments: free atoms (some lines and columns)
Crystal: 34 atoms, lattice volume = 471.631 Å³
Starting moments: Σ|m| = 5 μB on 5 of 34 sites
SCF iter   1: F=-46242.577619 eV  dr2=1.07e2  M=5.000 μB ∫|m|=9.091 μB
SCF iter   2: F=-46320.372775 eV  dr2=1.55e1  M=5.000 μB ∫|m|=7.388 μB
SCF iter  12: F=-46327.335613 eV  dr2=3.21e-4  M=5.000 μB ∫|m|=5.957 μB
SCF iter  22: F=-46327.345697 eV  dr2=3.73e-6  M=5.000 μB ∫|m|=5.954 μB
SCF converged after 22 iterations
Magnetization: 5.0000 μB (141.0000 up, 136.0000 down)
Absolute magnetization: 5.9548 μB (∫|ρ↑−ρ↓|, with the PAW one-centre terms)
E sigma→0 (E₀):  -46327.345697 eV

Our DFT code, spin-polarised r²SCAN+U with U in eV of V 5.06, polymorph S4, seeded moments: nominal charges (some lines and columns)
Crystal: 34 atoms, lattice volume = 471.631 Å³
Starting moments: Σ|m| = 4.75 μB on 5 of 34 sites
SCF iter   1: dr2=3.73e1  M=5.000 μB ∫|m|=6.374 μB
SCF iter   2: dr2=1.09e1  M=5.000 μB ∫|m|=5.843 μB
SCF iter  37: F=-46326.996332 eV  dr2=2.42e-4  M=5.000 μB ∫|m|=5.960 μB
SCF iter  72: F=-46326.996701 eV  dr2=1.50e-6  M=5.000 μB ∫|m|=5.951 μB
SCF converged after 72 iterations
Magnetization: 5.0000 μB (141.0000 up, 136.0000 down)
Absolute magnetization: 5.9517 μB (∫|ρ↑−ρ↓|, with the PAW one-centre terms)
E sigma→0 (E₀):  -46326.996701 eV

Our DFT code, spin-polarised r²SCAN+U with U in eV of V 5.06, polymorph S4, seeded moments: last state (some lines and columns)
Crystal: 34 atoms, lattice volume = 471.631 Å³
Starting moments: Σ|m| = 5.03 μB on 5 of 34 sites
SCF iter   1: dr2=6.54e1  M=5.000 μB ∫|m|=7.123 μB
SCF iter   2: dr2=1.20e1  M=5.000 μB ∫|m|=6.076 μB
SCF iter   8: dr2=4.85e-3  M=5.000 μB ∫|m|=6.010 μB
SCF iter  14: F=-46327.345743 eV  dr2=1.04e-5  M=5.000 μB ∫|m|=5.957 μB
SCF converged after 14 iterations
Magnetization: 5.0000 μB (141.0000 up, 136.0000 down)
Absolute magnetization: 5.9583 μB (∫|ρ↑−ρ↓|, with the PAW one-centre terms)
E sigma→0 (E₀):  -46327.345743 eV

Our DFT code, spin-polarised r²SCAN+U with U in eV of V 5.06, polymorph S7 (state S5), seeded moments: free atoms (some lines and columns)
Crystal: 34 atoms, lattice volume = 459.279 Å³
Starting moments: Σ|m| = 5 μB on 5 of 34 sites
SCF iter   1: F=-46224.164758 eV  dr2=1.27e2  M=5.000 μB ∫|m|=9.373 μB
SCF iter   2: F=-46318.979146 eV  dr2=1.71e1  M=5.000 μB ∫|m|=7.403 μB
SCF iter  11: F=-46327.329936 eV  dr2=1.06e-3  M=5.000 μB ∫|m|=6.006 μB
SCF iter  21: F=-46327.332762 eV  dr2=2.61e-6  M=5.000 μB ∫|m|=5.987 μB
SCF converged after 21 iterations
Magnetization: 5.0000 μB (141.0000 up, 136.0000 down)
Absolute magnetization: 5.9867 μB (∫|ρ↑−ρ↓|, with the PAW one-centre terms)
E sigma→0 (E₀):  -46327.332762 eV

Our DFT code, spin-polarised r²SCAN+U with U in eV of V 5.06, polymorph S7 (state S5), seeded moments: nominal charges (some lines and columns)
Crystal: 34 atoms, lattice volume = 459.279 Å³
Starting moments: Σ|m| = 4.75 μB on 5 of 34 sites
SCF iter   1: dr2=4.16e1  M=5.000 μB ∫|m|=6.469 μB
SCF iter   2: dr2=1.15e1  M=5.000 μB ∫|m|=5.862 μB
SCF iter  17: F=-46327.319808 eV  dr2=2.48e-4  M=5.000 μB ∫|m|=5.995 μB
SCF iter  32: F=-46327.332340 eV  dr2=4.14e-6  M=5.000 μB ∫|m|=5.988 μB
SCF converged after 32 iterations
Magnetization: 5.0000 μB (141.0000 up, 136.0000 down)
Absolute magnetization: 5.9879 μB (∫|ρ↑−ρ↓|, with the PAW one-centre terms)
E sigma→0 (E₀):  -46327.332340 eV

Our DFT code, spin-polarised r²SCAN+U with U in eV of V 5.06, polymorph S7 (state S5), seeded moments: last state (some lines and columns)
Crystal: 34 atoms, lattice volume = 459.279 Å³
Starting moments: Σ|m| = 5.03 μB on 5 of 34 sites
SCF iter   1: dr2=7.20e1  M=5.000 μB ∫|m|=7.284 μB
SCF iter   2: dr2=1.29e1  M=5.000 μB ∫|m|=6.104 μB
SCF iter   8: dr2=5.37e-3  M=5.000 μB ∫|m|=6.030 μB
SCF iter  15: F=-46327.332712 eV  dr2=1.23e-5  M=5.000 μB ∫|m|=5.986 μB
SCF converged after 15 iterations
Magnetization: 5.0000 μB (141.0000 up, 136.0000 down)
Absolute magnetization: 5.9857 μB (∫|ρ↑−ρ↓|, with the PAW one-centre terms)
E sigma→0 (E₀):  -46327.332712 eV

Our DFT code, spin-polarised r²SCAN+U with U in eV of V 5.07, polymorph S10 (state S11), seeded moments: free atoms (some lines and columns)
Crystal: 34 atoms, lattice volume = 460.648 Å³
Starting moments: Σ|m| = 5 μB on 5 of 34 sites
SCF iter   1: F=-46192.697479 eV  dr2=1.63e2  M=5.657 μB ∫|m|=10.050 μB
SCF iter   2: F=-46292.873968 eV  dr2=4.54e1  M=5.000 μB ∫|m|=7.229 μB
SCF iter  11: F=-46326.879783 eV  dr2=4.79e-1  M=5.000 μB ∫|m|=6.538 μB
SCF iter  21: F=-46327.274586 eV  dr2=7.74e-6  M=5.000 μB ∫|m|=6.013 μB
SCF converged after 21 iterations
Magnetization: 5.0000 μB (141.0000 up, 136.0000 down)
Absolute magnetization: 6.0136 μB (∫|ρ↑−ρ↓|, with the PAW one-centre terms)
E sigma→0 (E₀):  -46327.274586 eV

Our DFT code, spin-polarised r²SCAN+U with U in eV of V 5.07, polymorph S10 (state S11), seeded moments: nominal charges (some lines and columns)
Crystal: 34 atoms, lattice volume = 460.648 Å³
Starting moments: Σ|m| = 4.75 μB on 5 of 34 sites
SCF iter   1: dr2=3.64e1  M=5.000 μB ∫|m|=6.454 μB
SCF iter   2: dr2=1.07e1  M=5.000 μB ∫|m|=5.898 μB
SCF iter  15: F=-46327.265046 eV  dr2=6.67e-4  M=5.000 μB ∫|m|=6.011 μB
SCF iter  28: F=-46327.274615 eV  dr2=4.20e-6  M=5.000 μB ∫|m|=6.016 μB
SCF converged after 28 iterations
Magnetization: 5.0000 μB (141.0000 up, 136.0000 down)
Absolute magnetization: 6.0162 μB (∫|ρ↑−ρ↓|, with the PAW one-centre terms)
E sigma→0 (E₀):  -46327.274615 eV

Our DFT code, spin-polarised r²SCAN+U with U in eV of V 5.07, polymorph S10 (state S11), seeded moments: last state (some lines and columns)
Crystal: 34 atoms, lattice volume = 460.648 Å³
Starting moments: Σ|m| = 5.05 μB on 5 of 34 sites
SCF iter   1: dr2=6.35e1  M=5.000 μB ∫|m|=7.301 μB
SCF iter   2: dr2=1.15e1  M=5.000 μB ∫|m|=6.163 μB
SCF iter   8: dr2=4.60e-3  M=5.000 μB ∫|m|=6.072 μB
SCF iter  14: F=-46327.274760 eV  dr2=2.16e-5  M=5.000 μB ∫|m|=6.014 μB
SCF converged after 14 iterations
Magnetization: 5.0000 μB (141.0000 up, 136.0000 down)
Absolute magnetization: 6.0141 μB (∫|ρ↑−ρ↓|, with the PAW one-centre terms)
E sigma→0 (E₀):  -46327.274760 eV

Our DFT code, spin-polarised r²SCAN+U with U in eV of V 5.06, polymorph S33, seeded moments: free atoms (some lines and columns)
Crystal: 34 atoms, lattice volume = 458.204 Å³
Starting moments: Σ|m| = 5 μB on 5 of 34 sites
SCF iter   1: F=-46229.010764 eV  dr2=1.21e2  M=5.000 μB ∫|m|=9.388 μB
SCF iter   2: F=-46295.363185 eV  dr2=4.31e1  M=5.000 μB ∫|m|=7.402 μB
SCF iter  14: F=-46327.240064 eV  dr2=3.11e-2  M=5.000 μB ∫|m|=5.851 μB
SCF iter  26: F=-46327.255516 eV  dr2=3.39e-6  M=5.000 μB ∫|m|=5.959 μB
SCF converged after 26 iterations
Magnetization: 5.0000 μB (141.0000 up, 136.0000 down)
Absolute magnetization: 5.9584 μB (∫|ρ↑−ρ↓|, with the PAW one-centre terms)
E sigma→0 (E₀):  -46327.255516 eV

Our DFT code, spin-polarised r²SCAN+U with U in eV of V 5.06, polymorph S33, seeded moments: nominal charges (some lines and columns)
Crystal: 34 atoms, lattice volume = 458.204 Å³
Starting moments: Σ|m| = 4.75 μB on 5 of 34 sites
SCF iter   1: dr2=3.60e1  M=5.000 μB ∫|m|=6.371 μB
SCF iter   2: dr2=1.07e1  M=5.000 μB ∫|m|=5.854 μB
SCF iter  24: F=-46326.980681 eV  dr2=2.48e-4  M=5.000 μB ∫|m|=5.980 μB
SCF iter  46: F=-46326.982076 eV  dr2=6.29e-6  M=5.000 μB ∫|m|=5.976 μB
SCF converged after 46 iterations
Magnetization: 5.0000 μB (141.0000 up, 136.0000 down)
Absolute magnetization: 5.9768 μB (∫|ρ↑−ρ↓|, with the PAW one-centre terms)
E sigma→0 (E₀):  -46326.982076 eV

Our DFT code, spin-polarised r²SCAN+U with U in eV of V 5.06, polymorph S33, seeded moments: last state (some lines and columns)
Crystal: 34 atoms, lattice volume = 458.204 Å³
Starting moments: Σ|m| = 5.03 μB on 5 of 34 sites
SCF iter   1: dr2=6.25e1  M=5.000 μB ∫|m|=7.109 μB
SCF iter   2: dr2=1.14e1  M=5.000 μB ∫|m|=6.088 μB
SCF iter   8: dr2=4.79e-3  M=5.000 μB ∫|m|=6.014 μB
SCF iter  14: F=-46327.255612 eV  dr2=1.04e-5  M=5.000 μB ∫|m|=5.962 μB
SCF converged after 14 iterations
Magnetization: 5.0000 μB (141.0000 up, 136.0000 down)
Absolute magnetization: 5.9609 μB (∫|ρ↑−ρ↓|, with the PAW one-centre terms)
E sigma→0 (E₀):  -46327.255612 eV

Our DFT code, spin-polarised r²SCAN+U with U in eV of V 5.06, polymorph S42, seeded moments: free atoms (some lines and columns)
Crystal: 34 atoms, lattice volume = 461.034 Å³
Starting moments: Σ|m| = 5 μB on 5 of 34 sites
SCF iter   1: F=-46226.542754 eV  dr2=1.24e2  M=5.000 μB ∫|m|=9.426 μB
SCF iter   2: F=-46291.858234 eV  dr2=4.67e1  M=5.000 μB ∫|m|=7.492 μB
SCF iter  14: F=-46327.269638 eV  dr2=2.69e-3  M=5.000 μB ∫|m|=5.921 μB
SCF iter  26: F=-46327.276105 eV  dr2=3.02e-6  M=5.000 μB ∫|m|=5.947 μB
SCF converged after 26 iterations
Magnetization: 5.0000 μB (141.0000 up, 136.0000 down)
Absolute magnetization: 5.9468 μB (∫|ρ↑−ρ↓|, with the PAW one-centre terms)
E sigma→0 (E₀):  -46327.276105 eV

Our DFT code, spin-polarised r²SCAN+U with U in eV of V 5.06, polymorph S42, seeded moments: nominal charges (some lines and columns)
Crystal: 34 atoms, lattice volume = 461.034 Å³
Starting moments: Σ|m| = 4.75 μB on 5 of 34 sites
SCF iter   1: dr2=3.42e1  M=5.000 μB ∫|m|=6.132 μB
SCF iter   2: dr2=1.11e1  M=5.000 μB ∫|m|=5.726 μB
SCF iter   9: dr2=5.01e-5  M=5.000 μB ∫|m|=5.631 μB
SCF iter  16: F=-46327.276118 eV  dr2=9.61e-7  M=5.000 μB ∫|m|=5.948 μB
SCF converged after 16 iterations
Magnetization: 5.0000 μB (141.0000 up, 136.0000 down)
Absolute magnetization: 5.9484 μB (∫|ρ↑−ρ↓|, with the PAW one-centre terms)
E sigma→0 (E₀):  -46327.276118 eV

Our DFT code, spin-polarised r²SCAN+U with U in eV of V 5.06, polymorph S42, seeded moments: last state (some lines and columns)
Crystal: 34 atoms, lattice volume = 461.034 Å³
Starting moments: Σ|m| = 5.02 μB on 5 of 34 sites
SCF iter   1: dr2=6.45e1  M=5.000 μB ∫|m|=7.093 μB
SCF iter   2: dr2=1.17e1  M=5.000 μB ∫|m|=6.069 μB
SCF iter   8: dr2=5.41e-3  M=5.000 μB ∫|m|=6.001 μB
SCF iter  14: F=-46327.276146 eV  dr2=1.12e-5  M=5.000 μB ∫|m|=5.949 μB
SCF converged after 14 iterations
Magnetization: 5.0000 μB (141.0000 up, 136.0000 down)
Absolute magnetization: 5.9491 μB (∫|ρ↑−ρ↓|, with the PAW one-centre terms)
E sigma→0 (E₀):  -46327.276146 eV

Our DFT code, spin-polarised r²SCAN+U with U in eV of V 5.03, polymorph S6, seeded moments: free atoms (some lines and columns)
Crystal: 34 atoms, lattice volume = 447.858 Å³
Starting moments: Σ|m| = 5 μB on 5 of 34 sites
SCF iter   1: F=-46231.667558 eV  dr2=1.18e2  M=5.000 μB ∫|m|=8.946 μB
SCF iter   2: F=-46286.736198 eV  dr2=5.08e1  M=5.000 μB ∫|m|=7.609 μB
SCF iter  18: F=-46327.493521 eV  dr2=3.24e-3  M=5.000 μB ∫|m|=6.056 μB
SCF iter  34: F=-46327.505015 eV  dr2=6.09e-6  M=5.000 μB ∫|m|=5.919 μB
SCF converged after 34 iterations
Magnetization: 5.0000 μB (141.0000 up, 136.0000 down)
Absolute magnetization: 5.9170 μB (∫|ρ↑−ρ↓|, with the PAW one-centre terms)
E sigma→0 (E₀):  -46327.505015 eV

Our DFT code, spin-polarised r²SCAN+U with U in eV of V 5.03, polymorph S6, seeded moments: nominal charges (some lines and columns)
Crystal: 34 atoms, lattice volume = 447.858 Å³
Starting moments: Σ|m| = 4.75 μB on 5 of 34 sites
SCF iter   1: dr2=3.12e1  M=5.000 μB ∫|m|=6.220 μB
SCF iter   2: dr2=1.06e1  M=5.000 μB ∫|m|=5.826 μB
SCF iter  19: F=-46327.484471 eV  dr2=2.30e-4  M=5.000 μB ∫|m|=5.946 μB
SCF iter  36: F=-46327.505669 eV  dr2=1.07e-6  M=5.000 μB ∫|m|=5.918 μB
SCF converged after 36 iterations
Magnetization: 5.0000 μB (141.0000 up, 136.0000 down)
Absolute magnetization: 5.9157 μB (∫|ρ↑−ρ↓|, with the PAW one-centre terms)
E sigma→0 (E₀):  -46327.505669 eV

Our DFT code, spin-polarised r²SCAN+U with U in eV of V 5.03, polymorph S6, seeded moments: last state (some lines and columns)
Crystal: 34 atoms, lattice volume = 447.858 Å³
Starting moments: Σ|m| = 5 μB on 5 of 34 sites
SCF iter   1: dr2=5.14e1  M=5.000 μB ∫|m|=6.825 μB
SCF iter   2: dr2=1.08e1  M=5.000 μB ∫|m|=6.050 μB
SCF iter   8: dr2=4.66e-3  M=5.000 μB ∫|m|=5.944 μB
SCF iter  15: F=-46327.505656 eV  dr2=1.03e-5  M=5.000 μB ∫|m|=5.918 μB
SCF converged after 15 iterations
Magnetization: 5.0000 μB (141.0000 up, 136.0000 down)
Absolute magnetization: 5.9158 μB (∫|ρ↑−ρ↓|, with the PAW one-centre terms)
E sigma→0 (E₀):  -46327.505656 eV

Our DFT code, spin-polarised r²SCAN+U with U in eV of V 5.05, polymorph S8, seeded moments: free atoms (some lines and columns)
Crystal: 34 atoms, lattice volume = 473.631 Å³
Starting moments: Σ|m| = 5 μB on 5 of 34 sites
SCF iter   1: F=-46232.043035 eV  dr2=1.18e2  M=5.000 μB ∫|m|=9.335 μB
SCF iter   2: F=-46305.320395 eV  dr2=3.27e1  M=5.000 μB ∫|m|=7.374 μB
SCF iter  17: F=-46326.539760 eV  dr2=7.78e-1  M=5.000 μB ∫|m|=6.763 μB
SCF iter  33: F=-46327.399160 eV  dr2=6.13e-6  M=5.000 μB ∫|m|=5.961 μB
SCF converged after 33 iterations
Magnetization: 5.0000 μB (141.0000 up, 136.0000 down)
Absolute magnetization: 5.9607 μB (∫|ρ↑−ρ↓|, with the PAW one-centre terms)
E sigma→0 (E₀):  -46327.399160 eV

Our DFT code, spin-polarised r²SCAN+U with U in eV of V 5.05, polymorph S8, seeded moments: nominal charges (some lines and columns)
Crystal: 34 atoms, lattice volume = 473.631 Å³
Starting moments: Σ|m| = 4.75 μB on 5 of 34 sites
SCF iter   1: dr2=3.83e1  M=5.000 μB ∫|m|=6.391 μB
SCF iter   2: dr2=1.12e1  M=5.000 μB ∫|m|=5.848 μB
SCF iter  17: F=-46327.357075 eV  dr2=4.91e-4  M=5.000 μB ∫|m|=5.978 μB
SCF iter  32: F=-46327.399435 eV  dr2=4.45e-6  M=5.000 μB ∫|m|=5.961 μB
SCF converged after 32 iterations
Magnetization: 5.0000 μB (141.0000 up, 136.0000 down)
Absolute magnetization: 5.9598 μB (∫|ρ↑−ρ↓|, with the PAW one-centre terms)
E sigma→0 (E₀):  -46327.399435 eV

Our DFT code, spin-polarised r²SCAN+U with U in eV of V 5.05, polymorph S8, seeded moments: last state (some lines and columns)
Crystal: 34 atoms, lattice volume = 473.631 Å³
Starting moments: Σ|m| = 5.02 μB on 5 of 34 sites
SCF iter   1: dr2=6.56e1  M=5.000 μB ∫|m|=7.132 μB
SCF iter   2: dr2=1.22e1  M=5.000 μB ∫|m|=6.080 μB
SCF iter   8: dr2=5.40e-3  M=5.000 μB ∫|m|=6.002 μB
SCF iter  15: F=-46327.399444 eV  dr2=9.84e-6  M=5.000 μB ∫|m|=5.962 μB
SCF converged after 15 iterations
Magnetization: 5.0000 μB (141.0000 up, 136.0000 down)
Absolute magnetization: 5.9607 μB (∫|ρ↑−ρ↓|, with the PAW one-centre terms)
E sigma→0 (E₀):  -46327.399444 eV

Our DFT code, spin-polarised r²SCAN+U with U in eV of V 5.05, polymorph S10 (state S9), seeded moments: free atoms (some lines and columns)
Crystal: 34 atoms, lattice volume = 471.949 Å³
Starting moments: Σ|m| = 5 μB on 5 of 34 sites
SCF iter   1: F=-46209.242674 eV  dr2=1.45e2  M=5.000 μB ∫|m|=9.519 μB
SCF iter   2: F=-46301.461762 eV  dr2=3.47e1  M=5.000 μB ∫|m|=7.407 μB
SCF iter  11: F=-46327.175990 eV  dr2=2.54e-1  M=5.000 μB ∫|m|=6.517 μB
SCF iter  21: F=-46327.355145 eV  dr2=9.60e-6  M=5.000 μB ∫|m|=5.974 μB
SCF converged after 21 iterations
Magnetization: 5.0000 μB (141.0000 up, 136.0000 down)
Absolute magnetization: 5.9736 μB (∫|ρ↑−ρ↓|, with the PAW one-centre terms)
E sigma→0 (E₀):  -46327.355145 eV

Our DFT code, spin-polarised r²SCAN+U with U in eV of V 5.05, polymorph S10 (state S9), seeded moments: nominal charges (some lines and columns)
Crystal: 34 atoms, lattice volume = 471.949 Å³
Starting moments: Σ|m| = 4.75 μB on 5 of 34 sites
SCF iter   1: dr2=3.82e1  M=5.000 μB ∫|m|=6.389 μB
SCF iter   2: dr2=1.09e1  M=5.000 μB ∫|m|=5.855 μB
SCF iter  16: F=-46327.345876 eV  dr2=2.54e-4  M=5.000 μB ∫|m|=5.980 μB
SCF iter  30: F=-46327.355579 eV  dr2=1.98e-6  M=5.000 μB ∫|m|=5.978 μB
SCF converged after 30 iterations
Magnetization: 5.0000 μB (141.0000 up, 136.0000 down)
Absolute magnetization: 5.9774 μB (∫|ρ↑−ρ↓|, with the PAW one-centre terms)
E sigma→0 (E₀):  -46327.355579 eV

Our DFT code, spin-polarised r²SCAN+U with U in eV of V 5.05, polymorph S10 (state S9), seeded moments: last state (some lines and columns)
Crystal: 34 atoms, lattice volume = 471.949 Å³
Starting moments: Σ|m| = 5.01 μB on 5 of 34 sites
SCF iter   1: dr2=6.60e1  M=5.000 μB ∫|m|=7.145 μB
SCF iter   2: dr2=1.20e1  M=5.000 μB ∫|m|=6.096 μB
SCF iter   8: dr2=5.61e-3  M=5.000 μB ∫|m|=6.030 μB
SCF iter  14: F=-46327.355613 eV  dr2=1.23e-5  M=5.000 μB ∫|m|=5.978 μB
SCF converged after 14 iterations
Magnetization: 5.0000 μB (141.0000 up, 136.0000 down)
Absolute magnetization: 5.9780 μB (∫|ρ↑−ρ↓|, with the PAW one-centre terms)
E sigma→0 (E₀):  -46327.355613 eV
